# The study of a defect in HSE06 for F1-1: BaSrHgPbO4

Its self-consistent runs, the preliminary ones and those for corrections included. Energies and band edges depend on the cutoff and k-points, and different programs and functionals share no zero. A gap that is reported also takes in k-points off these meshes
| Program | Functional | Cutoff (eV) | Cell | Å³/atom | k-points | Energy (eV) | Band edges on its mesh (eV) | Pressure (GPa) | Largest force (eV/Å) |
| --- | --- | --- | --- | --- | --- | --- | --- | --- | --- |
| Our DFT code | r2scan+rvv10 | 500 | Ba1Sr1Pb1Hg1O4 | 19.245 | 23 | −37536.49146 | 8.0213 10.6791 | −0.165 | 0.0578 |
| Our DFT code | r2scan+rvv10 | 500 | Ba1Sr1Pb1Hg1O4 | 19.207 | 23 | −37536.49176 | 8.0555 10.7138 | −0.004 | 0.0026 |
| Our DFT code | r2scan+rvv10 | 500 | Ba1Sr1Pb1Hg1O4 | 19.207 | 80 | −37536.49178 | 8.0757 10.7593 | −0.004 | 0.0026 |
| Our DFT code | r2scan (the frozen core as stored) | 500 | Ba1Sr1Pb1Hg1O4 | 19.207 | 23 | −37547.66192 | 8.0706 10.7694 | 1.186 | 0.0224 |
| Our DFT code | r2scan (the frozen core as stored) | 500 | Ba1Sr1Pb1Hg1O4 | 19.207 | 80 | −37547.66191 | 8.1057 10.8147 | 1.186 | 0.0223 |
| Our DFT code | r2scan (the frozen core as stored) | 500 | Ba1Sr1Pb1Hg1O4 | 19.207 | 80 | −37547.66191 | 8.1057 10.8147 |  |  |
| Our DFT code | hse06 (the frozen core as stored) | 500 | Ba1Sr1Pb1Hg1O4 | 19.207 | 25 | −37500.57797 | 7.6315 11.0132 |  |  |
| Our DFT code | r2scan (the frozen core as stored) | 500 | Ba1Sr1Pb1Hg1O4 | 19.207 | 40 | −37547.66192 | 8.0882 10.8425 | 1.186 | 0.0223 |
| VASP | r2scan | 420 | Ba1Sr1Pb1Hg1O4 | 19.207 | 40 | −186.39332 |  | 1.143 | 0.3128 |
| VASP | r2scan+rvv10 | 420 | Ba1Sr1Pb1Hg1O4 | 19.207 | 40 | −184.54355 |  | 0.133 | 0.3376 |
| Our DFT code | r2scan | 500 | Ba1Sr1Pb1Hg1O4 | 19.207 | 23 | −37547.66964 | 8.0703 10.7688 | 1.189 | 0.0187 |
| Our DFT code | r2scan | 500 | Ba1Sr1Pb1Hg1O4 | 19.207 | 80 | −37547.66963 | 8.1053 10.8140 | 1.189 | 0.0186 |
| Our DFT code | r2scan | 500 | Ba1Sr1Pb1Hg1O4 | 19.207 | 23 | −37547.66964 | 8.0703 10.7688 |  |  |
| Our DFT code | r2scan | 500 | Ba1Sr1Pb1Hg1O4 | 19.207 | 36 | −37547.66964 | 8.1010 10.7688 |  |  |

Its other runs
| Program | Run | Functional | Cutoff or basis | Atoms | k-mesh | Charge | Energy (eV) | Levels round the gap (eV) |
| --- | --- | --- | --- | --- | --- | --- | --- | --- |
| VASP | supercell | pbesol | 300 eV | 64 | one point |  | −348.71783 | 1.663 1.666 4.167 4.394 |
| VASP | supercell | pbesol | 300 eV | 64 | one point | -1 | −342.34858 | 1.642 1.655 4.009 4.254 |
| VASP | supercell | pbesol | 300 eV | 64 | one point | +1 | −346.16945 | 1.567 1.601 2.524 3.934 |
| VASP | supercell | pbesol | 300 eV | 64 | one point | +1 | −346.17008 | 1.563 1.599 2.514 3.933 |
| VASP | supercell | pbesol | 300 eV | 64 | one point | +1 | −344.37473 | 1.580 1.647 3.218 3.578 |
| VASP | supercell | pbesol | 300 eV | 64 | one point | +3 | −349.70831 | 1.672 1.680 2.160 2.752 |
| VASP | supercell | pbesol | 300 eV | 64 | one point | +3 | −349.71504 | 1.676 1.685 2.178 2.765 |
| VASP | supercell | pbesol | 300 eV | 64 | one point | +3 | −348.25085 | 1.659 1.810 2.660 3.550 |
| VASP | supercell | pbesol | 300 eV | 64 | one point | -1 | −342.34898 | 1.655 1.667 4.005 4.262 |
| VASP | supercell | pbesol | 300 eV | 64 | one point |  | −344.06268 | 1.545 1.550 4.019 4.267; 1.543 1.624 1.813 4.029 |
| VASP | supercell | pbesol | 300 eV | 64 | one point |  | −344.05616 | 1.564 1.600 4.010 4.261; 1.572 1.604 1.927 4.018 |
| VASP | supercell | pbesol | 300 eV | 64 | one point |  | −344.06710 | 1.531 1.560 4.022 4.265; 1.552 1.573 1.804 4.031 |
| VASP | supercell | pbesol | 300 eV | 64 | one point | +2 | −347.83095 | 1.601 1.614 2.562 3.900; 1.607 1.623 1.738 2.568 |
| VASP | supercell | pbesol | 300 eV | 64 | one point | +2 | −347.72885 | 1.615 1.766 2.397 3.921; 1.619 1.624 1.968 2.546 |
| VASP | supercell | pbesol | 300 eV | 64 | one point | +2 | −347.83423 | 1.590 1.604 2.563 3.897; 1.595 1.611 1.789 2.569 |
| VASP | supercell | r2scan+rvv10 | 420 eV | 64 | one point |  | −1476.44662 | 1.846 1.850 4.728 4.949 |
| VASP | supercell | r2scan+rvv10 | 420 eV | 64 | one point | -1 | −1450.18863 | 1.843 1.861 4.554 4.806 |
| VASP | supercell | r2scan+rvv10 | 420 eV | 64 | one point | +1 | −1454.49636 | 1.750 1.785 3.082 4.416 |
| VASP | supercell | r2scan+rvv10 | 420 eV | 64 | one point | +3 | −1458.43332 | 1.881 1.886 2.655 3.311 |
| VASP | supercell | r2scan+rvv10 | 420 eV | 64 | one point |  | −1452.21511 | 1.703 1.741 4.577 4.812; 1.723 1.749 2.285 4.587 |
| VASP | supercell | r2scan+rvv10 | 420 eV | 64 | one point | +2 | −1456.47038 | 1.805 1.821 3.181 4.378; 1.807 1.824 2.246 3.187 |
| VASP | supercell distorted for a carrier | pbesol | 300 eV | 64 | one point | -1 | −341.98253 | 1.767 2.372 3.955 4.225 |
| VASP | supercell distorted for a carrier | pbesol | 300 eV | 64 | one point | -1 | −341.97421 | 1.747 2.377 3.957 4.223 |
| VASP | supercell distorted for a carrier | pbesol | 300 eV | 64 | one point | -1 | −341.95025 | 1.737 2.405 3.955 4.215 |
| VASP | supercell distorted for a carrier | pbesol | 300 eV | 64 | one point | -1 | −341.97522 | 1.758 2.383 3.953 4.219 |
| VASP | supercell distorted for a carrier | r2scan+rvv10 | 420 eV | 64 | one point | -1 | −1449.74263 | 1.931 2.699 4.499 4.761 |
| VASP | supercell | pbesol | 300 eV | 64 | one point | -1 | −342.34916 | 1.652 1.666 4.005 4.263 |
| VASP | supercell | pbesol | 300 eV | 64 | one point |  | −348.71566 | 1.665 1.667 4.168 4.387 |
| VASP | supercell | hse06 | 420 eV | 64 | one point |  | −394.16038 | 1.241 1.279 4.898 5.087; 1.258 1.286 2.528 4.908 |
| VASP | supercell | hse06 | 420 eV | 64 | one point | -1 | −392.17658 | 1.401 1.416 4.861 5.094 |
| VASP | supercell | hse06 | 420 eV | 64 | one point |  | −398.70340 | 1.386 1.387 5.047 5.195 |
| VASP | supercell | hse06 | 420 eV | 64 | one point |  | −394.19089 | 1.236 1.283 4.905 5.079; 1.249 1.287 2.501 4.915 |
